# A pull to the peak of the stress for F1-1: BaCaPb4Br2O5

Its self-consistent runs, the preliminary ones and those for corrections included. Energies and band edges depend on the cutoff and k-points, and different programs and functionals share no zero. A gap that is reported also takes in k-points off these meshes
| Program | Functional | Cutoff (eV) | Cell | Å³/atom | k-points | Energy (eV) | Band edges on its mesh (eV) | Pressure (GPa) | Largest force (eV/Å) |
| --- | --- | --- | --- | --- | --- | --- | --- | --- | --- |
| Our DFT code | r2scan+rvv10 | 500 | Ba4Ca4Pb16O20Br8 | 22.805 | 6 | −255554.76416 | 6.3856 9.2982 | −0.001 | 0.0009 |
| Our DFT code | r2scan+rvv10 | 500 | Ba4Ca4Pb16O20Br8 | 22.805 | 15 | −255554.76477 | 6.3758 9.3050 | −0.001 | 0.0009 |
| Our DFT code | r2scan+rvv10 | 500 | Ba4Ca4Pb16O20Br8 | 22.904 | 8 | −255554.73682 | 6.3326 9.2573 | −0.244 | 0.0009 |
| Our DFT code | r2scan+rvv10 | 500 | Ba4Ca4Pb16O20Br8 | 23.167 | 8 | −255554.70939 | 6.1963 9.1175 | −0.615 | 0.0016 |
| Our DFT code | r2scan+rvv10 | 500 | Ba4Ca4Pb16O20Br8 | 23.096 | 8 | −255554.73502 | 6.2287 9.1662 | −0.351 | 0.0025 |
| Our DFT code | r2scan+rvv10 | 500 | Ba4Ca4Pb16O20Br8 | 22.957 | 8 | −255554.73844 | 6.3028 9.2354 | −0.236 | 0.0020 |
| Our DFT code | r2scan+rvv10 | 500 | Ba4Ca4Pb16O20Br8 | 23.398 | 8 | −255554.35844 | 6.0925 9.0098 | −0.907 | 0.0008 |
| Our DFT code | r2scan+rvv10 | 500 | Ba4Ca4Pb16O20Br8 | 23.958 | 8 | −255553.19009 | 5.8131 8.6080 | −1.737 | 0.0012 |
| Our DFT code | r2scan+rvv10 | 500 | Ba4Ca4Pb16O20Br8 | 23.948 | 8 | −255553.19101 | 5.8231 8.6086 | −1.760 | 0.0009 |
| Our DFT code | r2scan+rvv10 | 500 | Ba4Ca4Pb16O20Br8 | 24.466 | 8 | −255551.34709 | 5.5682 8.2114 | −2.494 | 0.0095 |
| Our DFT code | r2scan+rvv10 | 500 | Ba4Ca4Pb16O20Br8 | 24.428 | 8 | −255551.34909 | 5.5998 8.2252 | −2.492 | 0.0079 |
| Our DFT code | r2scan+rvv10 | 500 | Ba4Ca4Pb16O20Br8 | 24.878 | 8 | −255548.95618 | 5.3826 7.8525 | −3.112 | 0.0032 |
| Our DFT code | r2scan+rvv10 | 500 | Ba4Ca4Pb16O20Br8 | 24.907 | 8 | −255548.95726 | 5.3784 7.8302 | −3.164 | 0.0051 |
| Our DFT code | r2scan+rvv10 | 500 | Ba4Ca4Pb16O20Br8 | 25.360 | 8 | −255546.07159 | 5.1763 7.4696 | −3.810 | 0.0088 |
| Our DFT code | r2scan+rvv10 | 500 | Ba4Ca4Pb16O20Br8 | 25.789 | 8 | −255543.00234 | 4.9051 7.2524 | −2.062 | 0.0036 |
| Our DFT code | r2scan+rvv10 | 500 | Ba4Ca4Pb16O20Br8 | 26.762 | 8 | −255543.29700 | 4.4954 6.9386 | −2.122 | 0.0037 |
| Our DFT code | r2scan+rvv10 | 500 | Ba4Ca4Pb16O20Br8 | 27.416 | 8 | −255543.36359 | 4.2603 6.7200 | −2.273 | 0.0073 |
| Our DFT code | r2scan+rvv10 | 500 | Ba4Ca4Pb16O20Br8 | 27.447 | 8 | −255543.36562 | 4.2546 6.7010 | −2.269 | 0.0105 |
| Our DFT code | r2scan+rvv10 | 500 | Ba4Ca4Pb16O20Br8 | 27.434 | 8 | −255543.36722 | 4.2791 6.6980 | −2.312 | 0.0034 |
| Our DFT code | r2scan+rvv10 | 500 | Ba4Ca4Pb16O20Br8 | 27.373 | 8 | −255543.36582 | 4.3296 6.6994 | −2.304 | 0.0104 |
| Our DFT code | r2scan+rvv10 | 500 | Ba4Ca4Pb16O20Br8 | 27.388 | 8 | −255543.36778 | 4.3112 6.6992 | −2.332 | 0.0039 |
| Our DFT code | r2scan+rvv10 | 500 | Ba4Ca4Pb16O20Br8 | 27.369 | 8 | −255543.36792 | 4.3199 6.7028 | −2.317 | 0.0050 |
| Our DFT code | r2scan+rvv10 | 500 | Ba4Ca4Pb16O20Br8 | 25.137 | 8 | −255547.57354 | 5.2738 7.6475 | −3.494 | 0.0047 |
| Our DFT code | r2scan+rvv10 | 500 | Ba4Ca4Pb16O20Br8 | 25.578 | 8 | −255544.46390 | 5.0864 7.3028 | −3.874 | 0.0039 |
| Our DFT code | r2scan+rvv10 | 500 | Ba4Ca4Pb16O20Br8 | 25.702 | 8 | −255544.47200 | 5.0325 7.2645 | −3.697 | 0.0018 |
| Our DFT code | r2scan+rvv10 | 500 | Ba4Ca4Pb16O20Br8 | 26.237 | 8 | −255544.50877 | 4.8038 7.0974 | −3.283 | 0.0073 |
| Our DFT code | r2scan+rvv10 | 500 | Ba4Ca4Pb16O20Br8 | 26.766 | 8 | −255544.50802 | 4.5985 6.9384 | −3.084 | 0.0062 |
| Our DFT code | r2scan+rvv10 | 500 | Ba4Ca4Pb16O20Br8 | 26.443 | 8 | −255544.51625 | 4.7261 7.0374 | −3.160 | 0.0019 |
| Our DFT code | r2scan+rvv10 | 500 | Ba4Ca4Pb16O20Br8 | 25.250 | 8 | −255546.83673 | 5.2250 7.5566 | −3.644 | 0.0082 |
| Our DFT code | r2scan+rvv10 | 500 | Ba4Ca4Pb16O20Br8 | 25.255 | 8 | −255546.83697 | 5.2184 7.5616 | −3.638 | 0.0052 |
| Our DFT code | r2scan+rvv10 | 500 | Ba4Ca4Pb16O20Br8 | 25.899 | 8 | −255545.25660 | 4.9648 7.2121 | −3.909 | 0.0043 |
| Our DFT code | r2scan+rvv10 | 500 | Ba4Ca4Pb16O20Br8 | 25.762 | 8 | −255545.27042 | 5.0151 7.2652 | −3.957 | 0.0045 |
| Our DFT code | r2scan+rvv10 | 500 | Ba4Ca4Pb16O20Br8 | 25.440 | 8 | −255545.27841 | 5.1382 7.3998 | −3.910 | 0.0065 |
| Our DFT code | r2scan+rvv10 | 500 | Ba4Ca4Pb16O20Br8 | 25.502 | 8 | −255545.27885 | 5.1184 7.3717 | −3.931 | 0.0094 |
